# More states and competing phases in DFT: Ta4Se3O19

DFT here is VASP in r²SCAN+rVV10.

S1083, as DFT relaxed it:
P1; a 5.096, b 8.022, c 8.262, α 102.7, β 95.1, γ 105.7
Ta 0.635 0.268 0.590
Ta 0.641 0.674 0.304
Ta 0.035 0.327 0.328
Ta 0.360 0.651 0.665
Se 0.030 0.952 0.601
Se 0.986 0.505 0.986
Se 0.576 0.969 0.045
O 0.572 0.499 0.677
O 0.755 0.477 0.305
O 0.383 0.066 0.635
O 0.302 0.586 0.409
O 0.660 0.806 0.548
O 0.019 0.441 0.580
O 0.215 0.608 0.887
O 0.839 0.652 0.078
O 0.329 0.053 0.030
O 0.629 0.852 0.863
O 0.739 0.159 0.390
O 0.094 0.804 0.701
O 0.318 0.255 0.418
O 0.010 0.864 0.388
O 0.885 0.123 0.109
O 0.516 0.832 0.177
O 0.747 0.329 0.869
O 0.188 0.442 0.118
O 0.941 0.130 0.686
Ta has 6 or 7 O at 1.83–2.32 Å; Se has 4 or 5 O at 1.59–1.89 Å.

The relaxation of S1083 on the coarser k-mesh, printed by the script:
step   energy/eV  volume/Å³  force/(eV/Å)  pressure/GPa  cycles
   1  -403.63932    311.429        0.6028         2.844       9
   2  -403.69047    312.552        0.2907         -0.04      11
   3  -403.69326    314.301        0.2369        -1.058      13
   4  -403.71314    313.654        0.0671         0.076      12
   5  -403.71174    312.842         0.092         0.307      11
   6  -403.71705    313.324        0.0395         0.013      13

VASP's OSZICAR for S1083, on the final 5×3×3 k-mesh:
       N       E                     dE             d eps       ncg     rms          rms(c)
DAV:   1    -0.403820685048E+03   -0.40382E+03   -0.60564E+00  7764   0.157E+01    0.762E+01
DAV:   2    -0.403716551138E+03    0.10413E+00   -0.42603E-01  8876   0.420E+00    0.472E+01
DAV:   3    -0.403729552540E+03   -0.13001E-01   -0.11100E-01  9564   0.317E+00    0.205E+00
DAV:   4    -0.403718331960E+03    0.11221E-01   -0.30072E-02  9228   0.179E+00    0.724E-01
DAV:   5    -0.403718781094E+03   -0.44913E-03   -0.97287E-03  9060   0.498E-01    0.373E-01
DAV:   6    -0.403718628472E+03    0.15262E-03   -0.11839E-03  8548   0.337E-01    0.128E-01
DAV:   7    -0.403718612250E+03    0.16221E-04   -0.18452E-04  8004   0.921E-02    0.930E-02
DAV:   8    -0.403718600913E+03    0.11337E-04   -0.23840E-05  5156   0.486E-02    0.127E-02
DAV:   9    -0.403718601643E+03   -0.73023E-06   -0.24154E-05  5212   0.196E-02
   1 F= -.40371860E+03 E0= -.40371860E+03  d E =-.590382E-12

S12, as DFT relaxed it:
P1; a 6.918, b 7.163, c 8.338, α 93.1, β 105.3, γ 116.5
Ta 0.375 0.188 0.829
Ta 0.854 0.006 0.894
Ta 0.634 0.539 0.544
Ta 0.839 0.603 0.172
Se 0.384 0.969 0.471
Se 0.090 0.278 0.317
Se 0.117 0.649 0.866
O 0.346 0.641 0.875
O 0.095 0.192 0.810
O 0.988 0.528 0.000
O 0.920 0.392 0.287
O 0.632 0.089 0.858
O 0.344 0.515 0.397
O 0.083 0.213 0.118
O 0.163 0.847 0.288
O 0.757 0.641 0.364
O 0.794 0.792 0.034
O 0.925 0.532 0.671
O 0.542 0.977 0.158
O 0.236 0.975 0.604
O 0.161 0.900 0.907
O 0.498 0.223 0.431
O 0.645 0.937 0.281
O 0.554 0.360 0.048
O 0.725 0.800 0.680
O 0.497 0.398 0.713
Ta has 5 or 6 O at 1.84–2.19 Å, not counting any longer bonds; Se has 3 or 4 O at 1.59–1.73 Å; O–O contacts of 1.21 Å.

The relaxation of S12 on the coarser k-mesh, printed by the script:
step   energy/eV  volume/Å³  force/(eV/Å)  pressure/GPa  cycles
   1  -405.12627     349.16        0.7494         1.959      23
   2  -405.09189    342.218        0.7093         3.065      14
   3  -405.17813    350.441         0.095        -0.227      16
   4  -405.17332    349.063        0.1156        -0.036      12
   5   -405.1818    349.485        0.0358         0.027      21

VASP's OSZICAR for S12, on the final 4×4×3 k-mesh:
       N       E                     dE             d eps       ncg     rms          rms(c)
DAV:   1     0.239087252576E+04    0.23909E+04   -0.10774E+05 12792   0.172E+03
DAV:   2    -0.184137604801E+03   -0.25750E+04   -0.23958E+04 20088   0.883E+02
DAV:   3    -0.494677328760E+03   -0.31054E+03   -0.30525E+03 18920   0.278E+02
DAV:   4    -0.509755251615E+03   -0.15078E+02   -0.14968E+02 19792   0.645E+01
DAV:   5    -0.510230862358E+03   -0.47561E+00   -0.47410E+00 20112   0.115E+01
DAV:   6    -0.510247966717E+03   -0.17104E-01   -0.17077E-01 19696   0.232E+00    0.609E+01
DAV:   7    -0.414730338372E+03    0.95518E+02   -0.21540E+01 17880   0.218E+01    0.511E+01
DAV:   8    -0.405553459653E+03    0.91769E+01   -0.81704E+01 18952   0.438E+01    0.415E+01
DAV:   9    -0.418212835514E+03   -0.12659E+02   -0.77807E+01 19120   0.513E+01    0.236E+01
DAV:  10    -0.404707414170E+03    0.13505E+02   -0.31915E+01 19040   0.330E+01    0.826E+00
DAV:  11    -0.405168176165E+03   -0.46076E+00   -0.37118E+00 18472   0.852E+00    0.499E+00
DAV:  12    -0.405236046371E+03   -0.67870E-01   -0.67238E-01 21600   0.453E+00    0.497E+00
DAV:  13    -0.405242292489E+03   -0.62461E-02   -0.51371E-02 18584   0.124E+00    0.497E+00
DAV:  14    -0.405219354668E+03    0.22938E-01   -0.23444E-02 19736   0.124E+00    0.298E+00
DAV:  15    -0.405194919684E+03    0.24435E-01   -0.32913E-02 19000   0.111E+00    0.110E+00
DAV:  16    -0.405186783097E+03    0.81366E-02   -0.16128E-02 19760   0.758E-01    0.148E+00
DAV:  17    -0.405186221221E+03    0.56188E-03   -0.14585E-03 19984   0.189E-01    0.108E+00
DAV:  18    -0.405185335622E+03    0.88560E-03   -0.91355E-04 19648   0.183E-01    0.415E-01
DAV:  19    -0.405184923818E+03    0.41180E-03   -0.65350E-04 19336   0.157E-01    0.242E-01
DAV:  20    -0.405184767760E+03    0.15606E-03   -0.28752E-04 18600   0.999E-02    0.140E-01
DAV:  21    -0.405184760901E+03    0.68589E-05   -0.25432E-05 11192   0.368E-02
   1 F= -.40518476E+03 E0= -.40518476E+03  d E =-.143340E-12  mag=     2.0000

S13, as DFT relaxed it:
P1; a 6.813, b 7.401, c 7.801, α 82.0, β 87.6, γ 66.9
Ta 0.734 0.776 0.813
Ta 0.128 0.978 0.913
Ta 0.128 0.380 0.567
Ta 0.811 0.384 0.178
Se 0.658 0.158 0.514
Se 0.329 0.743 0.350
Se 0.431 0.499 0.840
O 0.200 0.684 0.860
O 0.858 0.951 0.873
O 0.554 0.388 0.026
O 0.558 0.545 0.314
O 0.438 0.899 0.871
O 0.186 0.628 0.463
O 0.204 0.810 0.153
O 0.778 0.144 0.318
O 0.983 0.389 0.362
O 0.007 0.199 0.039
O 0.583 0.575 0.708
O 0.427 0.096 0.146
O 0.705 0.914 0.568
O 0.371 0.329 0.763
O 0.399 0.229 0.451
O 0.583 0.948 0.188
O 0.809 0.608 0.031
O 0.097 0.150 0.695
O 0.942 0.560 0.703
Ta has 6 O at 1.86–2.36 Å; Se has 3 or 4 O at 1.64–1.71 Å; O–O contacts of 1.21 Å.

The relaxation of S13 on the coarser k-mesh, printed by the script:
step   energy/eV  volume/Å³  force/(eV/Å)  pressure/GPa  cycles
   1  -405.09113    357.253        0.7547          2.01      22
   2  -405.05885     364.44        0.6837         0.646      15
   3  -405.14307    357.632        0.0746        -0.062      13
   4  -405.13392    358.261        0.1806        -0.353      14
   5  -405.14674    357.969        0.0405        -0.008      13
   6   -405.1464    358.272        0.0285        -0.087      13

VASP's OSZICAR for S13, on the final 4×4×3 k-mesh:
       N       E                     dE             d eps       ncg     rms          rms(c)
DAV:   1     0.238643871247E+04    0.23864E+04   -0.10719E+05 12792   0.171E+03
DAV:   2    -0.182695041534E+03   -0.25691E+04   -0.23840E+04 20237   0.876E+02
DAV:   3    -0.494565443134E+03   -0.31187E+03   -0.30690E+03 18864   0.278E+02
DAV:   4    -0.510119284993E+03   -0.15554E+02   -0.15451E+02 19920   0.651E+01
DAV:   5    -0.510572237194E+03   -0.45295E+00   -0.45156E+00 19928   0.112E+01
DAV:   6    -0.510589983914E+03   -0.17747E-01   -0.17716E-01 19816   0.237E+00    0.605E+01
DAV:   7    -0.414798963975E+03    0.95791E+02   -0.21638E+01 17688   0.216E+01    0.505E+01
DAV:   8    -0.405578252670E+03    0.92207E+01   -0.84542E+01 18960   0.441E+01    0.407E+01
DAV:   9    -0.419022667482E+03   -0.13444E+02   -0.83467E+01 19112   0.529E+01    0.243E+01
DAV:  10    -0.404660573046E+03    0.14362E+02   -0.34524E+01 19280   0.342E+01    0.790E+00
DAV:  11    -0.405131409286E+03   -0.47084E+00   -0.38521E+00 18520   0.872E+00    0.495E+00
DAV:  12    -0.405241345302E+03   -0.10994E+00   -0.88657E-01 21248   0.516E+00    0.490E+00
DAV:  13    -0.405230448355E+03    0.10897E-01   -0.66618E-02 18072   0.148E+00    0.495E+00
DAV:  14    -0.405186183456E+03    0.44265E-01   -0.37515E-02 18568   0.132E+00    0.358E+00
DAV:  15    -0.405170793993E+03    0.15389E-01   -0.13697E-02 18928   0.667E-01    0.172E+00
DAV:  16    -0.405154277346E+03    0.16517E-01   -0.27917E-02 19656   0.974E-01    0.166E+00
DAV:  17    -0.405152055459E+03    0.22219E-02   -0.48618E-03 19360   0.361E-01    0.976E-01
DAV:  18    -0.405151373150E+03    0.68231E-03   -0.11195E-03 19560   0.207E-01    0.473E-01
DAV:  19    -0.405151188399E+03    0.18475E-03   -0.42877E-04 19192   0.135E-01    0.251E-01
DAV:  20    -0.405151186449E+03    0.19504E-05   -0.27221E-05 10376   0.347E-02
   1 F= -.40515119E+03 E0= -.40515119E+03  d E =-.408632E-27  mag=     2.0000

Ta4Se3O17, as DFT relaxed it:
P1; a 5.467, b 7.471, c 9.087, α 87.6, β 82.2, γ 74.8
Ta 0.739 0.018 0.599
Ta 0.006 0.674 0.876
Ta 0.403 0.851 0.110
Ta 0.362 0.693 0.506
Se 0.439 0.242 0.906
Se 0.947 0.420 0.570
Se 0.778 0.157 0.225
O 0.334 0.050 0.942
O 0.207 0.461 0.476
O 0.718 0.496 0.464
O 0.001 0.195 0.594
O 0.278 0.637 0.712
O 0.662 0.151 0.407
O 0.840 0.527 0.730
O 0.845 0.906 0.782
O 0.155 0.404 0.938
O 0.487 0.229 0.714
O 0.087 0.042 0.225
O 0.418 0.713 0.288
O 0.159 0.759 0.021
O 0.521 0.872 0.562
O 0.681 0.685 0.998
O 0.643 0.998 0.161
O 0.036 0.853 0.500
Ta has 6 O at 1.87–2.19 Å; Se has 3 or 4 O at 1.64–1.73 Å.

The relaxation of Ta4Se3O17 on the coarser k-mesh, printed by the script:
step   energy/eV  volume/Å³  force/(eV/Å)  pressure/GPa  cycles
   1  -393.91074    354.153        0.7885         2.096       9
   2  -393.88397    347.113        0.7182         2.687      13
   3  -393.95751     356.29        0.0528        -0.274      15
   4  -393.95033    354.574        0.1063        -0.174      13
   5  -393.95974    354.603        0.0283         0.159      13
   6  -393.96027    354.773        0.0176         0.067      13

VASP's OSZICAR for Ta4Se3O17, on the final 5×3×3 k-mesh:
       N       E                     dE             d eps       ncg     rms          rms(c)
DAV:   1    -0.394111839661E+03   -0.39411E+03   -0.57545E+00  6982   0.150E+01    0.806E+01
DAV:   2    -0.393964220525E+03    0.14762E+00   -0.54967E-01  8196   0.482E+00    0.487E+01
DAV:   3    -0.393971066077E+03   -0.68456E-02   -0.13208E-01  8796   0.353E+00    0.359E+00
DAV:   4    -0.393963292233E+03    0.77738E-02   -0.28406E-02  8452   0.170E+00    0.103E+00
DAV:   5    -0.393963544116E+03   -0.25188E-03   -0.11202E-02  8196   0.576E-01    0.312E-01
DAV:   6    -0.393963524642E+03    0.19473E-04   -0.30169E-03  9188   0.504E-01    0.153E-01
DAV:   7    -0.393963374228E+03    0.15041E-03   -0.58362E-04  8828   0.235E-01    0.148E-01
DAV:   8    -0.393963370172E+03    0.40564E-05   -0.14826E-04  7364   0.599E-02    0.140E-02
DAV:   9    -0.393963369361E+03    0.81064E-06   -0.44987E-06  3796   0.210E-02
   1 F= -.39396337E+03 E0= -.39396337E+03  d E =-.228148E-19

Ta4Se3O18, as DFT relaxed it:
P1; a 6.522, b 7.887, c 9.024, α 66.7, β 89.3, γ 67.1
Ta 0.235 0.997 0.609
Ta 0.103 0.478 0.359
Ta 0.505 0.666 0.401
Ta 0.089 0.895 0.020
Se 0.963 0.414 0.739
Se 0.681 0.097 0.700
Se 0.806 0.953 0.336
O 0.413 0.379 0.921
O 0.520 0.425 0.994
O 0.000 0.705 0.442
O 0.400 0.464 0.427
O 0.183 0.211 0.388
O 0.137 0.299 0.627
O 0.316 0.790 0.545
O 0.903 0.067 0.590
O 0.977 0.204 0.902
O 0.820 0.910 0.885
O 0.252 0.880 0.846
O 0.705 0.493 0.637
O 0.779 0.553 0.331
O 0.565 0.921 0.345
O 0.553 0.974 0.642
O 0.834 0.990 0.140
O 0.309 0.836 0.189
O 0.118 0.618 0.139
Ta has 6 O at 1.83–2.28 Å; Se has 3 O at 1.68–1.74 Å; O–O contacts of 1.21 Å.

The relaxation of Ta4Se3O18 on the coarser k-mesh, printed by the script:
step   energy/eV  volume/Å³  force/(eV/Å)  pressure/GPa  cycles
   1  -399.15798    386.661         0.761         1.678      23
   2   -399.1359    394.432        0.7016         0.787      18
   3  -399.19486    387.837        0.0726        -0.088      14
   4  -399.19253    386.531        0.1622        -0.151      13
   5  -399.20091    387.085        0.0204         0.027      16

VASP's OSZICAR for Ta4Se3O18, on the final 4×4×3 k-mesh:
       N       E                     dE             d eps       ncg     rms          rms(c)
DAV:   1     0.227807264922E+04    0.22781E+04   -0.10132E+05 12376   0.167E+03
DAV:   2    -0.179805812141E+03   -0.24579E+04   -0.22721E+04 20264   0.848E+02
DAV:   3    -0.484863608947E+03   -0.30506E+03   -0.30044E+03 18040   0.271E+02
DAV:   4    -0.500440303000E+03   -0.15577E+02   -0.15463E+02 19184   0.678E+01
DAV:   5    -0.500905440317E+03   -0.46514E+00   -0.46317E+00 19056   0.113E+01
DAV:   6    -0.500926649395E+03   -0.21209E-01   -0.21167E-01 19136   0.258E+00    0.608E+01
DAV:   7    -0.408248646275E+03    0.92678E+02   -0.21916E+01 17264   0.209E+01    0.512E+01
DAV:   8    -0.399343934684E+03    0.89047E+01   -0.78893E+01 18376   0.431E+01    0.416E+01
DAV:   9    -0.415519562162E+03   -0.16176E+02   -0.92617E+01 18585   0.553E+01    0.264E+01
DAV:  10    -0.398656611324E+03    0.16863E+02   -0.42120E+01 18528   0.379E+01    0.912E+00
DAV:  11    -0.399204194946E+03   -0.54758E+00   -0.42030E+00 17784   0.926E+00    0.582E+00
DAV:  12    -0.399256887117E+03   -0.52692E-01   -0.99602E-01 20360   0.534E+00    0.536E+00
DAV:  13    -0.399251106144E+03    0.57810E-02   -0.70703E-02 17928   0.158E+00    0.563E+00
DAV:  14    -0.399220159311E+03    0.30947E-01   -0.45079E-02 17936   0.157E+00    0.395E+00
DAV:  15    -0.399210766310E+03    0.93930E-02   -0.12424E-02 18688   0.637E-01    0.222E+00
DAV:  16    -0.399204095913E+03    0.66704E-02   -0.11865E-02 19344   0.632E-01    0.215E+00
DAV:  17    -0.399202831145E+03    0.12648E-02   -0.21077E-03 18400   0.270E-01    0.153E+00
DAV:  18    -0.399201596937E+03    0.12342E-02   -0.12681E-03 19064   0.245E-01    0.866E-01
DAV:  19    -0.399200924070E+03    0.67287E-03   -0.12895E-03 18384   0.221E-01    0.463E-01
DAV:  20    -0.399200878560E+03    0.45509E-04   -0.10569E-04 18600   0.571E-02    0.347E-01
DAV:  21    -0.399200811425E+03    0.67135E-04   -0.14929E-04 18288   0.770E-02    0.254E-01
DAV:  22    -0.399200809651E+03    0.17741E-05   -0.30770E-05 12704   0.332E-02
   1 F= -.39920081E+03 E0= -.39920081E+03  d E =-.296093E-69  mag=     2.0000

Ta4Se3O16, as DFT relaxed it:
P1; a 3.862, b 8.676, c 9.541, α 96.3, β 97.3, γ 90.1
Ta 0.735 0.815 0.141
Ta 0.988 0.241 0.743
Ta 0.862 0.137 0.409
Ta 0.956 0.816 0.555
Se 0.673 0.131 0.027
Se 0.632 0.504 0.336
Se 0.719 0.610 0.795
O 0.695 0.660 0.968
O 0.849 0.059 0.189
O 0.604 0.940 0.965
O 0.031 0.163 0.946
O 0.260 0.813 0.161
O 0.486 0.227 0.772
O 0.916 0.593 0.475
O 0.904 0.310 0.561
O 0.779 0.597 0.209
O 0.016 0.462 0.823
O 0.832 0.331 0.295
O 0.004 0.744 0.755
O 0.370 0.126 0.403
O 0.443 0.804 0.570
O 0.944 0.041 0.611
O 0.846 0.887 0.366
Ta has 6 or 7 O at 1.87–2.17 Å; Se has 3 O at 1.67–1.78 Å.

The relaxation of Ta4Se3O16 on the coarser k-mesh, printed by the script:
step   energy/eV  volume/Å³  force/(eV/Å)  pressure/GPa  cycles
   1  -387.69923    314.296        0.7704         1.997       9
   2  -387.68515    319.423        0.7543         0.857      12
   3  -387.76935    313.991        0.1764         0.237      12
   4  -387.77173    315.828        0.1378        -0.075      11
   5  -387.77735    315.655        0.0754        -0.085      12
   6  -387.77701    314.361        0.0805         0.027      12
   7  -387.77934    315.068        0.0319        -0.001      13

VASP's OSZICAR for Ta4Se3O16, on the final 6×3×3 k-mesh:
       N       E                     dE             d eps       ncg     rms          rms(c)
DAV:   1    -0.387948301159E+03   -0.38795E+03   -0.59401E+00  7977   0.154E+01    0.787E+01
DAV:   2    -0.387779656415E+03    0.16864E+00   -0.57645E-01  9704   0.531E+00    0.483E+01
DAV:   3    -0.387783912350E+03   -0.42559E-02   -0.12872E-01 10210   0.343E+00    0.283E+00
DAV:   4    -0.387777272337E+03    0.66400E-02   -0.29790E-02  9632   0.175E+00    0.988E-01
DAV:   5    -0.387777447066E+03   -0.17473E-03   -0.92386E-03  9344   0.563E-01    0.435E-01
DAV:   6    -0.387777372044E+03    0.75023E-04   -0.18846E-03 10168   0.437E-01    0.156E-01
DAV:   7    -0.387777295794E+03    0.76249E-04   -0.32346E-04  9216   0.179E-01    0.178E-01
DAV:   8    -0.387777290213E+03    0.55815E-05   -0.13034E-04  8480   0.610E-02    0.227E-02
DAV:   9    -0.387777288835E+03    0.13781E-05   -0.52831E-06  4288   0.203E-02
   1 F= -.38777729E+03 E0= -.38777729E+03  d E =-.305013E-15

Ta4Se3O20, as DFT relaxed it:
P1; a 7.370, b 7.656, c 8.294, α 104.0, β 112.1, γ 106.3
Ta 0.524 0.488 0.926
Ta 0.338 0.183 0.145
Ta 0.828 0.630 0.423
Ta 0.817 0.219 0.105
Se 0.124 0.663 0.892
Se 0.594 0.772 0.681
Se 0.148 0.089 0.449
O 0.349 0.669 0.522
O 0.725 0.189 0.584
O 0.363 0.666 0.907
O 0.563 0.429 0.354
O 0.701 0.657 0.183
O 0.710 0.354 0.947
O 0.674 0.635 0.802
O 0.096 0.902 0.515
O 0.299 0.299 0.633
O 0.908 0.228 0.695
O 0.660 0.982 0.846
O 0.928 0.460 0.312
O 0.917 0.086 0.315
O 0.570 0.115 0.137
O 0.990 0.594 0.656
O 0.336 0.306 0.969
O 0.155 0.902 0.955
O 0.085 0.231 0.121
O 0.291 0.059 0.338
O 0.762 0.824 0.591
Ta has 6 O at 1.88–2.21 Å; Se has 3 or 4 O at 1.59–1.71 Å; O–O contacts of 1.21 Å.

The relaxation of Ta4Se3O20 on the coarser k-mesh, printed by the script:
step   energy/eV  volume/Å³  force/(eV/Å)  pressure/GPa  cycles
   1  -410.68078    381.436        0.7609         2.105      20
   2  -410.65594    389.099        0.6324         1.069      18
   3  -410.72567    382.397        0.2565        -0.229      13
   4  -410.71414     383.55        0.2098        -0.579      12
   5  -410.73077    383.734        0.1469         0.009      14
   6  -410.72403    383.599        0.1415         0.026      15
   7  -410.73731    383.031        0.0507        -0.044      11
   8  -410.73752    383.315        0.0169          -0.1      11

VASP's OSZICAR for Ta4Se3O20, on the final 4×4×4 k-mesh:
       N       E                     dE             d eps       ncg     rms          rms(c)
DAV:   1     0.249279038233E+04    0.24928E+04   -0.10974E+05 18440   0.169E+03
DAV:   2    -0.176670855332E+03   -0.26695E+04   -0.24652E+04 29352   0.871E+02
DAV:   3    -0.502314984523E+03   -0.32564E+03   -0.32038E+03 27128   0.278E+02
DAV:   4    -0.518865678407E+03   -0.16551E+02   -0.16418E+02 28920   0.661E+01
DAV:   5    -0.519321517407E+03   -0.45584E+00   -0.45396E+00 28712   0.106E+01
DAV:   6    -0.519340870382E+03   -0.19353E-01   -0.19319E-01 28672   0.230E+00    0.615E+01
DAV:   7    -0.420923717663E+03    0.98417E+02   -0.22046E+01 26696   0.212E+01    0.509E+01
DAV:   8    -0.411530554546E+03    0.93932E+01   -0.89117E+01 27640   0.445E+01    0.419E+01
DAV:   9    -0.414807778986E+03   -0.32772E+01   -0.38722E+01 27816   0.359E+01    0.162E+01
DAV:  10    -0.410483043789E+03    0.43247E+01   -0.89756E+00 27688   0.165E+01    0.745E+00
DAV:  11    -0.410717669759E+03   -0.23463E+00   -0.19476E+00 26968   0.525E+00    0.328E+00
DAV:  12    -0.410737315956E+03   -0.19646E-01   -0.16220E-01 31776   0.233E+00    0.434E+00
DAV:  13    -0.410773301445E+03   -0.35985E-01   -0.69070E-02 28512   0.120E+00    0.344E+00
DAV:  14    -0.410747969230E+03    0.25332E-01   -0.24008E-02 26688   0.117E+00    0.172E+00
DAV:  15    -0.410736806390E+03    0.11163E-01   -0.30324E-02 27640   0.937E-01    0.345E-01
DAV:  16    -0.410736659474E+03    0.14692E-03   -0.18690E-03 28736   0.261E-01    0.303E-01
DAV:  17    -0.410736089416E+03    0.57006E-03   -0.15621E-03 29232   0.257E-01    0.131E-01
DAV:  18    -0.410736127533E+03   -0.38117E-04   -0.23028E-04 26384   0.765E-02    0.824E-02
DAV:  19    -0.410736113665E+03    0.13868E-04   -0.93231E-05 26480   0.597E-02    0.524E-02
DAV:  20    -0.410736111939E+03    0.17261E-05   -0.62107E-06 13392   0.169E-02
   1 F= -.41073611E+03 E0= -.41073611E+03  d E =-.199510E-47  mag=     2.0000

TaSeO5, as DFT relaxed it:
P21; a 8.880, b 5.444, c 9.277, α 90.0, β 113.7, γ 90.0
Ta 2a 0.995 0.255 0.751
Ta 2a 0.250 0.255 0.511
Se 2a 0.778 0.255 0.005
Se 2a 0.499 0.256 0.310
O 2a 0.471 0.256 0.477
O 2a 0.845 0.020 0.135
O 2a 0.388 0.000 0.687
O 2a 0.155 0.990 0.865
O 2a 0.387 0.512 0.686
O 2a 0.332 0.255 0.153
O 2a 0.922 0.256 0.928
O 2a 0.093 0.255 0.598
O 2a 0.835 0.009 0.636
O 2a 0.165 0.001 0.365
Ta has 6 O at 1.87–2.12 Å; Se has 3 or 4 O at 1.61–1.70 Å.

The relaxation of TaSeO5 on the coarser k-mesh, printed by the script:
step   energy/eV  volume/Å³  force/(eV/Å)  pressure/GPa  cycles
   1  -428.36952    411.153        0.7916         2.325       9
   2  -428.36198    402.968        0.8059         2.723      11
   3  -428.43461    410.896        0.0455         -0.18      13
   4  -428.43583    410.479         0.015        -0.038      12

VASP's OSZICAR for TaSeO5, on the final 4×3×3 k-mesh:
       N       E                     dE             d eps       ncg     rms          rms(c)
DAV:   1    -0.428564116657E+03   -0.42856E+03   -0.59840E+00  5336   0.152E+01    0.794E+01
DAV:   2    -0.428443578217E+03    0.12054E+00   -0.46339E-01  6112   0.415E+00    0.491E+01
DAV:   3    -0.428448775422E+03   -0.51972E-02   -0.13161E-01  6688   0.313E+00    0.161E+00
DAV:   4    -0.428440977627E+03    0.77978E-02   -0.29559E-02  6280   0.168E+00    0.894E-01
DAV:   5    -0.428441263458E+03   -0.28583E-03   -0.10758E-02  5996   0.500E-01    0.279E-01
DAV:   6    -0.428441144447E+03    0.11901E-03   -0.21058E-03  6360   0.404E-01    0.115E-01
DAV:   7    -0.428441109999E+03    0.34449E-04   -0.34744E-04  6060   0.164E-01    0.120E-01
DAV:   8    -0.428441112737E+03   -0.27385E-05   -0.98421E-05  5504   0.437E-02    0.163E-02
DAV:   9    -0.428441110463E+03    0.22741E-05   -0.61199E-06  3056   0.336E-02
   1 F= -.42844111E+03 E0= -.42844111E+03  d E =-.345273E-53

Ta2SeO7, as DFT relaxed it:
P-1; a 3.833, b 7.783, c 10.233, α 68.0, β 79.7, γ 77.4
Ta 2i 0.611 0.045 0.216
Ta 2i 0.661 0.633 0.565
Se 2i 0.340 0.342 0.890
O 2i 0.095 0.072 0.203
O 2i 0.604 0.271 0.024
O 2i 0.626 0.833 0.391
O 2i 0.462 0.221 0.324
O 2i 0.717 0.869 0.109
O 2i 0.190 0.572 0.549
O 2i 0.664 0.398 0.749
Ta has 6 O at 1.83–2.23 Å; Se has 3 O at 1.70–1.72 Å.

The relaxation of Ta2SeO7 on the coarser k-mesh, printed by the script:
step   energy/eV  volume/Å³  force/(eV/Å)  pressure/GPa  cycles
   1  -360.59988    273.412        0.6959         1.835      10
   2  -360.63963    275.133         0.149        -0.135      11
   3  -360.64132    274.056        0.1355        -0.232      13
   4  -360.64771    274.493        0.0315         0.077      15
   5   -360.6479     274.53        0.0175         -0.02      11

VASP's OSZICAR for Ta2SeO7, on the final 6×3×3 k-mesh:
       N       E                     dE             d eps       ncg     rms          rms(c)
DAV:   1    -0.360700676987E+03   -0.36070E+03   -0.53182E+00  7352   0.159E+01    0.788E+01
DAV:   2    -0.360649347421E+03    0.51330E-01   -0.27841E-01  8608   0.388E+00    0.492E+01
DAV:   3    -0.360650329231E+03   -0.98181E-03   -0.77369E-02  9560   0.280E+00    0.117E+00
DAV:   4    -0.360646352304E+03    0.39769E-02   -0.17225E-02  9040   0.139E+00    0.686E-01
DAV:   5    -0.360646448064E+03   -0.95760E-04   -0.60267E-03  8336   0.466E-01    0.193E-01
DAV:   6    -0.360646374564E+03    0.73500E-04   -0.17074E-03  9552   0.413E-01    0.106E-01
DAV:   7    -0.360646286427E+03    0.88137E-04   -0.31807E-04  9032   0.182E-01    0.893E-02
DAV:   8    -0.360646285141E+03    0.12862E-05   -0.71659E-05  7384   0.446E-02    0.131E-02
DAV:   9    -0.360646282035E+03    0.31061E-05   -0.28230E-06  3704   0.239E-02
   1 F= -.36064628E+03 E0= -.36064628E+03  d E =-.148270E-16

Ta2SeO8, as DFT relaxed it:
I-4; a 10.206, b 10.206, c 5.887, α 90.0, β 90.0, γ 90.0
Ta 8g 0.856 0.698 0.836
Se 2a 0.000 0.000 0.000
Se 2c 0.000 0.500 0.250
O 8g 0.748 0.254 0.401
O 8g 0.863 0.495 0.398
O 8g 0.980 0.314 0.666
O 8g 0.400 0.582 0.665
Ta has 6 O at 1.87–2.20 Å; Se has 4 O at 1.64–1.65 Å.

The relaxation of Ta2SeO8 on the coarser k-mesh, printed by the script:
step   energy/eV  volume/Å³  force/(eV/Å)  pressure/GPa  cycles
   1  -372.04278    305.467        0.6134         2.161      10
   2  -372.00727    311.617         0.602         0.693      16
   3  -372.08649    306.358        0.0406        -0.164      12
   4  -372.08462    306.372        0.0631        -0.115      12
   5  -372.08816    306.572        0.0096          0.01      13

VASP's OSZICAR for Ta2SeO8, on the final 5×3×3 k-mesh:
       N       E                     dE             d eps       ncg     rms          rms(c)
DAV:   1    -0.372221976255E+03   -0.37222E+03   -0.53080E+00  6088   0.151E+01    0.808E+01
DAV:   2    -0.372088586513E+03    0.13339E+00   -0.44939E-01  7056   0.469E+00    0.486E+01
DAV:   3    -0.372098555251E+03   -0.99687E-02   -0.10438E-01  7312   0.312E+00    0.413E+00
DAV:   4    -0.372091971290E+03    0.65840E-02   -0.19452E-02  7080   0.144E+00    0.764E-01
DAV:   5    -0.372092292062E+03   -0.32077E-03   -0.94937E-03  7048   0.527E-01    0.265E-01
DAV:   6    -0.372092218947E+03    0.73115E-04   -0.27474E-03  7040   0.465E-01    0.129E-01
DAV:   7    -0.372092065703E+03    0.15324E-03   -0.46811E-04  6864   0.214E-01    0.105E-01
DAV:   8    -0.372092068534E+03   -0.28307E-05   -0.10874E-04  6240   0.487E-02    0.146E-02
DAV:   9    -0.372092065917E+03    0.26173E-05   -0.23314E-06  3436   0.166E-02
   1 F= -.37209207E+03 E0= -.37209207E+03  d E =-.193766E-31

O, as DFT relaxed it:
C2/m; a 5.628, b 3.272, c 4.215, α 90.0, β 121.6, γ 90.0
O 4i 0.521 0.500 0.156
O–O contacts of 1.21 Å.

The relaxation of O on the coarser k-mesh, printed by the script:
step  energy/eV  volume/Å³  force/(eV/Å)  pressure/GPa  cycles
   1    -11.602     37.096        1.6861          -3.3      19
   2   -11.6032     36.359        1.6812        -3.323      12
   3   -11.6108     32.084        1.4125         -2.62      13
   4  -11.61164     31.813        1.3278         3.004      12
   5  -11.62405     36.474        0.3525        -0.935      14
   6  -11.62739     34.811        0.1658        -0.515      12
   7  -11.62689     31.366        0.0635          0.44      13
   8  -11.63092     33.064        0.2554        -0.515      13
   9  -11.63252     32.194          0.31        -0.506      11
  10  -11.63317      32.34        0.2846         0.635      12
  11  -11.63546     32.888        0.1296        -0.302      12
  12  -11.63578     32.996        0.1049        -0.259      11
  13  -11.63597     33.188        0.0408        -0.013      12
  14  -11.63599     33.132        0.0681        -0.212      12
  15  -11.63602     33.067        0.0033        -0.077      12

VASP's OSZICAR for O, on the final 13×12×9 k-mesh:
       N       E                     dE             d eps       ncg     rms          rms(c)
DAV:   1     0.924235187546E+02    0.92424E+02   -0.59968E+03 53452   0.733E+02
DAV:   2    -0.907791549631E+01   -0.10150E+03   -0.86574E+02 66642   0.289E+02
DAV:   3    -0.157691580353E+02   -0.66912E+01   -0.65895E+01 77135   0.691E+01
DAV:   4    -0.158821616989E+02   -0.11300E+00   -0.11291E+00 70098   0.115E+01
DAV:   5    -0.158847937027E+02   -0.26320E-02   -0.26316E-02 74327   0.192E+00
DAV:   6    -0.158848735420E+02   -0.79839E-04   -0.79832E-04 71868   0.349E-01    0.607E+00
DAV:   7    -0.115517171239E+02    0.43332E+01   -0.76151E-01 62070   0.124E+01    0.411E+00
DAV:   8    -0.116418191329E+02   -0.90102E-01   -0.29687E-01 72993   0.553E+00    0.193E+00
DAV:   9    -0.116138669820E+02    0.27952E-01   -0.87754E-02 82262   0.281E+00    0.983E-01
DAV:  10    -0.116348087841E+02   -0.20942E-01   -0.29323E-02 63256   0.196E+00    0.320E-01
DAV:  11    -0.116356508221E+02   -0.84204E-03   -0.21245E-03 70067   0.524E-01    0.127E-01
DAV:  12    -0.116357506184E+02   -0.99796E-04   -0.32597E-04 62289   0.226E-01    0.687E-02
DAV:  13    -0.116358714025E+02   -0.12078E-03   -0.10593E-04 60684   0.107E-01    0.123E-02
DAV:  14    -0.116358758479E+02   -0.44454E-05   -0.63748E-06 76452   0.201E-02    0.783E-03
DAV:  15    -0.116358775286E+02   -0.16807E-05   -0.58867E-06 61994   0.245E-02    0.395E-03
DAV:  16    -0.116358774535E+02    0.75158E-07   -0.82432E-07 63200   0.829E-03
   1 F= -.11635877E+02 E0= -.11635877E+02  d E =-.857000E-19  mag=     2.0000
